# Thermal conductivity of the lattice: PoGeO3, polymorph S3

The DFT runs are in VASP (r²SCAN+rVV10).

The nominal charges in PoGeO3 are Po +2, Ge +4 and O -2.

Thermal conductivity of the lattice of polymorph S3, from three-phonon and isotope scattering in PET-MAD (phono3py, relaxation times, with the terms between branches)
| T (K) | Mean over directions (W/(m K)) | Share from coherence between branches |
| --- | --- | --- |
| 100 | 0.423 | 61% |
| 200 | 0.485 | 79% |
| 300 | 0.521 | 85% |
| 600 | 0.577 | 93% |
| 900 | 0.604 | 95% |

At 300 K, in W/(m K)
| Mean | Error bar | Along a | Along b | Along c | Mean with 30 nm grains |
| --- | --- | --- | --- | --- | --- |
| 0.52 | ±0.08 | 0.507 | 0.534 | 0.516 | 0.518 |

Sources of the error bar of S3, added in quadrature
| Source | Arithmetic | Change (W/(m K)) |
| --- | --- | --- |
| Mesh, carried on to an endless one | (0.521 − 0.508)/(∛(96/24) − 1) | 0.022 |
| Range of the constants | 0.584 − 0.508 | 0.076 |
| The potential against DFT, in the particle part | 0.076 × (0.95²/0.96^3.5 − 1) | 0.003 |
| The potential against DFT, in the coherence | 0.445 × (1/√0.96 − 1) | 0.009 |

Diffusivity κ/C and effusivity √(κC) of S3, from the mean conductivity and the harmonic heat capacity
| T (K) | κ (W/(m K)) | C (MJ/(m³ K)) | Diffusivity (mm²/s) | Effusivity (W √s/(m² K)) |
| --- | --- | --- | --- | --- |
| 100 | 0.423 | 1.05 | 0.402 | 670 |
| 300 | 0.521 | 1.93 | 0.270 | 1000 |
| 600 | 0.577 | 2.29 | 0.252 | 1150 |

The modes of S3 at 300 K, with medians weighted by the heat carried as particles
| Median frequency (THz) | Speed (km/s) | Lifetime (ps) | Mean free path (nm) |
| --- | --- | --- | --- |
| 3.0 | 0.73 | 0.60 | 0.39 |

Anharmonicity of S3
| T (K) | Width ÷ frequency, capped at 100%, mean by heat capacity | Heat capacity in overdamped modes | Anharmonic share of the rms force |
| --- | --- | --- | --- |
| 100 | 5.2% | 0.0% | 19% |
| 300 | 10.9% | 0.3% | 27% |
| 600 | 18.4% | 2.3% | 37% |

The potential's forces over r²SCAN+rVV10's, in a shaken cell of S3
| Part | Ratio | Rms miss |
| --- | --- | --- |
| Harmonic | 0.96 | 6% |
| Anharmonic | 0.95 | 6% |

Limits and warnings
The bar is the mean's alone, and covers the mesh and the range of the third-order constants, and the potential's difference from DFT. It doesn't cover the harmonic supercell's size, four-phonon scattering, the shift of frequencies with temperature or defects, which may matter more.
In S3 a shorter range for the third-order constants changes the value by 15%, so it isn't converged in that range.
In S3 the modes' widths at 300 K average 11% of their frequencies, counting none as over 100%, and modes wider than their frequency hold 0.3% of the heat capacity. The theory takes the widths to be small, so the value is far rougher than its bar.
This is the lattice's part alone. If it is a metal, as in the DFT that relaxed it, the electrons carry heat too and scatter the phonons, and both are left out.
For these phonons DFT's structure of S3 was relaxed afresh in PET-MAD, which changed it by −2.4% in volume and up to 0.42 Å in an atom's place. The phonons are those of the result, which can differ from the search's structure too.
No separate long-range electric term is added to the phonons, so the splitting of longitudinal from transverse optical modes is missing at Γ and rough near it.
The values are for a perfect crystal, and assume that the phase survives at each temperature.

Potential
The potential here is PET-MAD (pet-mad-s v1.6.0), an open one that learned r²SCAN and covers these elements. It has no spin–orbit coupling, and no bar covers that. Po is given a mass of 208.98, and the heat and damage of radioactive decay are left out.

Wall time and hardware
The test of anharmonicity, the third-order constants and phono3py's three runs, in PET-MAD, for S3 (60 atoms in the cell): 9,354 s on 60 CPU cores, of which the potential used 20.
Three self-consistent points with forces in r²SCAN+rVV10 (VASP, without symmetry), for S3 (60 atoms in the cell): 127 min on 60 CPU cores.




Further known sources of error: the Lorentzian lines, which overstate the terms between branches.